# A search for hops corrected by DFT for KTlV4AgAuO12: KTlV6Ag2Au2O18

Its self-consistent runs
| Program | Functional | Cutoff (eV) | Cell | Å³/atom | k-points | Energy (eV) | Pressure (GPa) | Largest force (eV/Å) |
| --- | --- | --- | --- | --- | --- | --- | --- | --- |
| VASP | r2scan+rvv10 (charge -1) | 600 | K3Tl3Ag3Au2V12O36 | 13.646 | 1 | −856.94286 | 1.631 | 0.3813 |
| VASP | r2scan+rvv10 (charge -1) | 600 | K3Tl3Ag3Au2V12O36 | 13.646 | 1 | −856.97372 | 1.442 | 0.0494 |
| VASP | r2scan+rvv10 (charge -1) | 600 | K3Tl3Ag3Au2V12O36 | 13.646 | 1 | −855.81180 | 0.483 | 0.4621 |
| VASP | r2scan+rvv10 (charge -1) | 600 | K3Tl3Ag3Au2V12O36 | 13.646 | 1 | −855.88192 | 0.525 | 0.1126 |
| VASP | r2scan+rvv10 (charge -1) | 600 | K3Tl3Ag3Au2V12O36 | 13.646 | 1 | −855.86604 | 0.527 | 0.1769 |
| VASP | r2scan+rvv10 (charge -1) | 600 | K3Tl3Ag3Au2V12O36 | 13.646 | 1 | −855.83824 | 0.706 | 0.4076 |
| VASP | r2scan+rvv10 (charge -1) | 600 | K3Tl3Ag3Au2V12O36 | 13.646 | 1 | −855.76848 | 0.707 | 0.1800 |
| VASP | r2scan+rvv10 (charge -1) | 600 | K3Tl3Ag3Au2V12O36 | 13.646 | 1 | −855.77235 | 0.924 | 0.3081 |
| VASP | r2scan+rvv10 (charge -1) | 600 | K3Tl3Ag3Au2V12O36 | 13.646 | 1 | −855.75225 | 0.765 | 0.2024 |
| VASP | r2scan+rvv10 (charge -1) | 600 | K3Tl3Ag3Au2V12O36 | 13.646 | 1 | −855.70479 | 0.874 | 0.4348 |
| VASP | r2scan+rvv10 (charge -1) | 600 | K3Tl3Ag3Au2V12O36 | 13.646 | 1 | −855.83427 | 1.021 | 0.6775 |
| VASP | r2scan+rvv10 (charge -1) | 600 | K3Tl3Ag3Au2V12O36 | 13.646 | 1 | −855.95768 | 1.062 | 0.9187 |
| VASP | r2scan+rvv10 (charge -1) | 600 | K3Tl3Ag3Au2V12O36 | 13.646 | 1 | −856.32232 | 1.194 | 1.1763 |
